# A search for the easiest hydrolysis for S2: Ga2Sb5F21

Its self-consistent runs, the preliminary ones and those for corrections included. Energies and band edges depend on the cutoff and k-points, and different programs and functionals share no zero
| Program | Functional | Cutoff (eV) | Cell | Å³/atom | k-points | Energy (eV) | Pressure (GPa) | Largest force (eV/Å) |
| --- | --- | --- | --- | --- | --- | --- | --- | --- |
| VASP | r2scan+rvv10 (spin) | 500 | Ga2F6 | 11.514 | 13 | −62.15331 |  | 0.0477 |
| VASP | r2scan+rvv10 | 600 | Ga2F6 | 11.168 | 10 | −62.16987 | −0.005 | 0.0019 |
| VASP | r2scan+rvv10 | 600 | Ga2F6 | 11.168 | 32 | −62.17034 | −0.068 | 0.0022 |
| VASP | r2scan+rvv10 (spin) | 500 | Sb2F6 | 16.070 | 14 | −87.51770 |  | 0.1618 |
| VASP | r2scan+rvv10 | 600 | Sb2F6 | 15.510 | 12 | −87.50098 | 0.102 | 0.0138 |
| VASP | r2scan+rvv10 | 600 | Sb2F6 | 15.510 | 40 | −87.50166 | 0.023 | 0.0176 |
| VASP | r2scan+rvv10 | 600 | O1H2 | 650.000 | 1 | −15.06425 | −0.002 | 0.0013 |
| VASP | r2scan+rvv10 | 600 | O1H2 | 650.000 | 1 | −15.06426 | −0.002 | 0.0012 |
| VASP | r2scan+rvv10 | 600 | F1H1 | 975.000 | 1 | −9.02222 | 0.001 | 0.0003 |
| VASP | r2scan+rvv10 | 600 | F1H1 | 975.000 | 1 | −9.02222 | 0.001 | 0.0004 |
| VASP | r2scan+rvv10 (spin) | 500 | Ga2O2H2F4 | 8.969 | 21 | −74.21984 |  | 0.0737 |
| VASP | r2scan+rvv10 | 600 | Ga2O2H2F4 | 8.999 | 13 | −74.23271 | −0.112 | 0.0061 |
| VASP | r2scan+rvv10 | 600 | Ga2O2H2F4 | 8.999 | 72 | −74.23339 | −0.152 | 0.0060 |
